# An interface by DFT for S4: Sr2HSN

Its self-consistent runs, the preliminary ones and those for corrections included. Energies and band edges depend on the cutoff and k-points, and different programs and functionals share no zero. A gap that is reported also takes in k-points off these meshes
| Program | Functional | Cutoff (eV) | Cell | Å³/atom | k-points | Energy (eV) | Band edges on its mesh (eV) | Pressure (GPa) | Largest force (eV/Å) |
| --- | --- | --- | --- | --- | --- | --- | --- | --- | --- |
| Our DFT code | r2scan | 500 | Sr4N2H2S2 | 19.283 | 16 | −16848.31684 | 6.2751 9.1963 | 0.491 | 0.0985 |
| Our DFT code | r2scan | 500 | Sr4N2H2S2 | 19.489 | 16 | −16848.32259 | 6.1746 9.0942 | −0.002 | 0.0047 |
| Our DFT code | r2scan | 500 | Sr4N2H2S2 | 19.489 | 45 | −16848.32324 | 6.1746 9.0942 | −0.002 | 0.0056 |
| Our DFT code | r2scan | 500 | Na1Cl1 | 22.188 | 16 | −2576.32741 | 0.7589 6.7013 | −0.174 | 0.0000 |
| Our DFT code | r2scan | 500 | Na1Cl1 | 22.046 | 16 | −2576.32755 | 0.8084 6.7779 | −0.000 | 0.0000 |
| Our DFT code | r2scan | 500 | Na1Cl1 | 22.046 | 45 | −2576.32757 | 0.8083 6.7778 | −0.001 | 0.0000 |
| Our DFT code | r2scan | 500 | Cl4Na4 | 45.665 | 6 | −10304.91751 | −3.2526 2.6640 | −0.272 | 0.0094 |
| Our DFT code | r2scan | 500 | Cl4Na4 | 45.665 | 10 | −10304.91774 | −3.2528 2.6640 | −0.273 | 0.0094 |
| Our DFT code | r2scan | 500 | Na1Cl1 | 22.046 | 97 | −2576.32757 | 0.8083 6.7778 | −0.001 | 0.0000 |
| Our DFT code | r2scan | 500 | H8Sr16S8N8 | 42.099 | 4 | −67389.79422 | 0.9409 3.3889 | −0.538 | 0.0210 |
| Our DFT code | r2scan | 500 | H8Sr16S8N8 | 42.099 | 6 | −67389.80950 | 0.9402 3.3887 | −0.542 | 0.0204 |
| Our DFT code | r2scan | 500 | Sr4N2H2S2 | 19.489 | 30 | −16848.32255 | 6.1747 9.0942 | −0.001 | 0.0051 |
| Our DFT code | r2scan | 500 | H8Sr16S8N8 | 38.638 | 4 | −67389.34791 | 1.4260 3.8219 | 1.370 | 0.0088 |
| Our DFT code | r2scan | 500 | Cl16Na16H8Sr16S8N8 | 31.874 | 4 | −108610.76158 | 2.2251 4.6678 | 0.925 | 0.0490 |
| Our DFT code | r2scan | 500 | Cl16Na16H8Sr16S8N8 | 31.874 | 8 | −108610.79368 | 2.2241 4.6676 | 0.919 | 0.0490 |
| Our DFT code | r2scan | 500 | Cl16Na16 | 71.718 | 6 | −41219.67121 | −4.6329 1.2866 | −0.174 | 0.0087 |
| Our DFT code | r2scan | 500 | H8Sr16S8N8 | 57.374 | 6 | −67389.38145 | −0.2274 2.1734 | 0.917 | 0.0142 |
